# A molecule's splitting by DFT for S43: K2CrPdO5

Its self-consistent runs, the preliminary ones and those for corrections included. Energies and band edges depend on the cutoff and k-points, and different programs and functionals share no zero. A gap that is reported also takes in k-points off these meshes
| Program | Functional | Cutoff (eV) | Cell | Å³/atom | k-points | Energy (eV) | Band edges on its mesh (eV) | Pressure (GPa) | Largest force (eV/Å) |
| --- | --- | --- | --- | --- | --- | --- | --- | --- | --- |
| Our DFT code | r2scan | 500 | K8Pd4Cr4O20 | 15.037 | 10 | −65194.66338 | 6.8275 7.8611 | 1.057 | 0.1072 |
| Our DFT code | r2scan | 500 | K8Pd4Cr4O20 | 15.541 | 10 | −65194.73210 | 6.4691 7.5232 | −0.002 | 0.0078 |
| Our DFT code | r2scan | 500 | K8Pd4Cr4O20 | 15.541 | 28 | −65194.73201 | 6.4821 7.5209 | −0.002 | 0.0078 |
| Our DFT code | r2scan | 500 | O20K8Cr4Pd4 | 33.087 | 4 | −65193.21199 | 0.4283 1.5680 | −0.030 | 0.2300 |
| Our DFT code | r2scan | 500 | O20K8Cr4Pd4 | 33.087 | 4 | −65193.21467 | 0.4282 1.5723 | −0.040 | 0.2300 |
| Our DFT code | r2scan | 500 | H2 | 975.000 | 1 | −31.89127 | −10.8019 0.0807 | 0.000 | 0.0089 |
| Our DFT code | r2scan | 500 | O20K8Cr4Pd4H2 | 31.346 | 5 | −65224.16334 | 0.7961 1.5728 | −0.065 | 0.6930 |
| Our DFT code | r2scan | 500 | O20K8Cr4Pd4H2 | 31.346 | 5 | −65224.25506 | 0.7300 1.6065 | −0.056 | 0.2737 |
| Our DFT code | r2scan | 500 | O20K8Cr4Pd4H2 | 31.346 | 5 | −65224.26756 | 0.7131 1.6414 | 0.030 | 0.2302 |
| Our DFT code | r2scan | 500 | O20K8Cr4Pd4H2 | 31.346 | 5 | −65224.26786 | 0.7027 1.6325 | 0.034 | 0.2302 |
| Our DFT code | r2scan | 500 | O20K8Cr4Pd4H2 | 31.346 | 5 | −65224.26839 | 0.6926 1.6311 | 0.030 | 0.2302 |
| Our DFT code | r2scan | 500 | O20K8Cr4Pd4H2 | 31.346 | 5 | −65224.26814 | 0.6947 1.6256 | 0.028 | 0.2302 |
| Our DFT code | r2scan | 500 | O20K8Cr4Pd4H2 | 31.346 | 5 | −65224.26842 | 0.7023 1.6310 | 0.028 | 0.2302 |
| Our DFT code | r2scan | 500 | O20K8Cr4Pd4H2 | 31.346 | 5 | −65224.23796 | 0.8904 1.6421 | 0.175 | 1.5141 |
| Our DFT code | r2scan | 500 | O20K8Cr4Pd4H2 | 31.346 | 5 | −65225.12184 | 0.4642 1.6082 | −0.046 | 0.2301 |
| Our DFT code | r2scan | 500 | O20K8Cr4Pd4H2 | 31.346 | 5 | −65225.12690 | 0.4790 1.6224 | −0.046 | 0.2301 |
| Our DFT code | r2scan | 500 | O20K8Cr4Pd4H2 | 31.346 | 5 | −65225.13366 | 0.4942 1.6370 | −0.050 | 0.2301 |
| Our DFT code | r2scan | 500 | O20K8Cr4Pd4H2 | 31.346 | 5 | −65225.14343 | 0.5081 1.6504 | −0.056 | 0.2301 |
| Our DFT code | r2scan | 500 | O20K8Cr4Pd4H2 | 31.346 | 5 | −65225.15422 | 0.5129 1.6548 | −0.062 | 0.2410 |
| Our DFT code | r2scan | 500 | O20K8Cr4Pd4H2 | 31.346 | 5 | −65225.16500 | 0.5128 1.6546 | −0.062 | 0.2547 |
| Our DFT code | r2scan | 500 | O20K8Cr4Pd4H2 | 31.346 | 5 | −65225.17357 | 0.5120 1.6532 | −0.058 | 0.2655 |
| Our DFT code | r2scan | 500 | O20K8Cr4Pd4H2 | 31.346 | 5 | −65225.17927 | 0.5099 1.6508 | −0.050 | 0.2719 |
| Our DFT code | r2scan | 500 | O20K8Cr4Pd4H2 | 31.346 | 5 | −65225.18025 | 0.5101 1.6512 | −0.049 | 0.2738 |
| Our DFT code | r2scan | 500 | O20K8Cr4Pd4H2 | 31.346 | 5 | −65225.18437 | 0.5073 1.6482 | −0.035 | 0.2760 |
| Our DFT code | r2scan | 500 | O20K8Cr4Pd4H2 | 31.346 | 5 | −65225.18185 | 0.5009 1.6420 | −0.011 | 0.2675 |
| Our DFT code | r2scan | 500 | O20K8Cr4Pd4H2 | 31.346 | 5 | −65225.17919 | 0.5035 1.6446 | −0.006 | 0.2578 |
| Our DFT code | r2scan | 500 | O20K8Cr4Pd4H2 | 31.346 | 5 | −65225.17747 | 0.5058 1.6461 | −0.034 | 0.2348 |
| Our DFT code | r2scan | 500 | O20K8Cr4Pd4H2 | 31.346 | 5 | −65225.15342 | 0.4980 1.6388 | −0.027 | 0.2301 |
| Our DFT code | r2scan | 500 | O20K8Cr4Pd4H2 | 31.346 | 5 | −65225.15405 | 0.4951 1.6359 | −0.037 | 0.2301 |
| Our DFT code | r2scan | 500 | O20K8Cr4Pd4H2 | 31.346 | 5 | −65225.14409 | 0.4822 1.6216 | −0.037 | 0.2301 |
| Our DFT code | r2scan | 500 | O20K8Cr4Pd4H2 | 31.346 | 5 | −65225.10823 | 0.4958 1.6325 | −0.008 | 0.2886 |
| Our DFT code | r2scan | 500 | O20K8Cr4Pd4H2 | 31.346 | 5 | −65225.02029 | 0.5242 1.6585 | 0.091 | 0.5245 |
| Our DFT code | r2scan | 500 | O20K8Cr4Pd4H2 | 31.346 | 5 | −65224.86597 | 0.5272 1.6433 | 0.040 | 0.4061 |
| Our DFT code | r2scan | 500 | O20K8Cr4Pd4H2 | 31.346 | 5 | −65224.53248 | 0.5369 1.6471 | 0.054 | 1.1584 |
| Our DFT code | r2scan | 500 | O20K8Cr4Pd4H2 | 31.346 | 5 | −65224.15981 | 0.7684 1.5760 | −0.072 | 0.6874 |
| Our DFT code | r2scan | 500 | O20K8Cr4Pd4H2 | 31.346 | 5 | −65224.17189 | 1.0743 1.5368 | 0.021 | 0.6878 |
| Our DFT code | r2scan | 500 | O20K8Cr4Pd4H2 | 31.346 | 5 | −65224.09002 | 1.2184 1.5323 | 0.027 | 0.6329 |
| Our DFT code | r2scan | 500 | O20K8Cr4Pd4H2 | 31.346 | 5 | −65224.02100 |  | 0.037 | 0.6824 |
| Our DFT code | r2scan | 500 | O20K8Cr4Pd4H2 | 31.346 | 5 | −65223.92463 |  | −0.164 | 2.8639 |
| Our DFT code | r2scan | 500 | O20K8Cr4Pd4H2 | 31.346 | 5 | −65224.05265 |  | −0.068 | 0.4581 |
| Our DFT code | r2scan | 500 | O20K8Cr4Pd4H2 | 31.346 | 5 | −65224.04006 |  | −0.040 | 0.4430 |
| Our DFT code | r2scan | 500 | O20K8Cr4Pd4H2 | 31.346 | 5 | −65224.01093 |  | −0.084 | 0.4548 |
| Our DFT code | r2scan | 500 | O20K8Cr4Pd4H2 | 31.346 | 5 | −65223.98875 |  | −0.070 | 0.4970 |
| Our DFT code | r2scan | 500 | O20K8Cr4Pd4H2 | 31.346 | 5 | −65223.98715 |  | −0.043 | 0.4760 |
| Our DFT code | r2scan | 500 | O20K8Cr4Pd4H2 | 31.346 | 5 | −65223.97851 |  | −0.064 | 0.4732 |
| Our DFT code | r2scan | 500 | O20K8Cr4Pd4H2 | 31.346 | 5 | −65223.96337 |  | −0.064 | 0.4842 |
| Our DFT code | r2scan | 500 | O20K8Cr4Pd4H2 | 31.346 | 5 | −65223.93777 |  | −0.068 | 0.4988 |
| Our DFT code | r2scan | 500 | O20K8Cr4Pd4H2 | 31.346 | 5 | −65223.90111 |  | −0.066 | 0.5253 |
| Our DFT code | r2scan | 500 | O20K8Cr4Pd4H2 | 31.346 | 5 | −65223.88405 |  | −0.049 | 0.5428 |
| Our DFT code | r2scan | 500 | O20K8Cr4Pd4H2 | 31.346 | 5 | −65223.86218 |  | −0.048 | 0.5621 |
| Our DFT code | r2scan | 500 | O20K8Cr4Pd4H2 | 31.346 | 5 | −65225.14480 | 0.4797 1.6231 | −0.053 | 0.2301 |
| Our DFT code | r2scan | 500 | O20K8Cr4Pd4H2 | 31.346 | 4 | −65225.14590 | 0.4824 1.6259 | −0.053 | 0.2301 |
| Our DFT code | r2scan | 500 | O20K8Cr4Pd4H2 | 31.346 | 4 | −65225.18172 | 0.4996 1.6408 | −0.009 | 0.2677 |
| Our DFT code | r2scan | 500 | O20K8Cr4Pd4H2 | 31.346 | 5 | −65225.15093 | 0.4787 1.6218 | −0.059 | 0.2301 |
| Our DFT code | r2scan | 500 | O20K8Cr4Pd4H2 | 31.346 | 5 | −65225.18722 | 0.4762 1.6191 | −0.041 | 0.2300 |
| Our DFT code | r2scan | 500 | O20K8Cr4Pd4H2 | 31.346 | 4 | −65225.18782 | 0.4747 1.6183 | −0.035 | 0.2300 |
| Our DFT code | r2scan | 500 | O20K8Cr4Pd4H2 | 31.346 | 5 | −65224.28186 | 0.8579 1.6307 | 0.052 | 0.2921 |
| Our DFT code | r2scan | 500 | O20K8Cr4Pd4H2 | 31.346 | 9 | −65225.18851 | 0.4793 1.6007 | −0.035 | 0.2243 |
| Our DFT code | r2scan | 500 | O20K8Cr4Pd4 | 33.087 | 9 | −65193.21536 | 0.4323 1.5544 | −0.040 | 0.2242 |
| Our DFT code | r2scan | 500 | O20K8Cr4Pd4 | 33.087 | 4 | −65193.21418 | 0.4287 1.5736 | −0.045 | 0.2301 |
| Our DFT code | r2scan | 500 | O20K8Cr4Pd4H2 | 31.346 | 11 | −65224.29196 | 0.8637 1.6452 | 0.050 | 0.2858 |

Further known sources of error: the slab's atoms that were held still.
